# Thermal expansion and heat capacity: NaInAgHgO2, polymorph S175

The nominal charges in NaInAgHgO2 are Na +1, In +1, Ag +1, Hg +1 and O -2.

Thermal expansion and heat capacity of polymorph S175, from harmonic phonons in the learned potential
| At 300 K | Value | Error bar | The bar covers |
| --- | --- | --- | --- |
| Volume expansion, first order (10⁻⁶/K) | 52.3 | ±3.1 | supercell, mesh and strain; the two theories |
| Volume expansion, quasi-harmonic over volume (10⁻⁶/K) | 49.2 | ±3.4 | the two theories; the fit's range |
| Grüneisen parameter, αBV/Cv | 1.78 | ±0.11 | supercell, mesh and strain; the two theories |
| Cp (J/(K mol of atoms)) | 22.48 | ±0.07 | supercell, mesh and strain; the expansion's bar |
| Vibrational entropy (J/(K mol of atoms)) | 33.07 | ±0.01 | supercell, mesh and strain |
| Static bulk modulus (GPa) | 80.6 | ±0.1 | supercell, mesh and strain |
| Bulk modulus, quasi-harmonic over volume (GPa) | 78.2 | ±0.9 | the fit's range |
| Cp (J/(g K)) | 0.282 | ±0.001 | supercell, mesh and strain; the expansion's bar |
| Debye temperature of the hot limit, from the mean square frequency (K) | 519 | not calculated | nothing |

Linear expansion of S175 at 300 K, to first order (10⁻⁶/K)
| Run | Along a | Along b | Along c | Least principal value | Middle | Greatest |
| --- | --- | --- | --- | --- | --- | --- |
| Main | 14.9 | 18.4 | 18.2 | 12.2 | 18.4 | 21.7 |
| Repeated with other settings | 15.2 | 18.3 | 18.3 | 13.4 | 18.3 | 20.6 |

Against temperature
| T (K) | Volume expansion, first order (10⁻⁶/K) | Volume expansion, quasi-harmonic over volume (10⁻⁶/K) | Cp, first order (J/(g K)) | Bulk modulus, quasi-harmonic over volume (GPa) |
| --- | --- | --- | --- | --- |
| 100 | 36.9 | 35.8 | 0.168 | 79.2 |
| 200 | 48.0 | 46.0 | 0.246 | 78.7 |
| 300 | 52.3 | 49.2 | 0.282 | 78.2 |
| 400 | 54.3 | none | 0.301 | none |
| 600 | 55.8 | none | 0.319 | none |
| 900 | 56.6 | none | 0.335 | none |

Sources of the error bar on the first-order volume expansion of S175, added in quadrature
| Source | Arithmetic | Change (10⁻⁶/K) |
| --- | --- | --- |
| supercell, mesh and strain | 52.32 − 52.32 | 0.00 |
| the two theories | 49.24 − 52.32 | −3.08 |

Limits and warnings
No bar covers anharmonicity beyond the quasi-harmonic level or the functional's error.
In S175 62% of the rms force at 600 K isn't harmonic, so its values at that temperature and above are rough.
For Hg in S175 54% of the rms force isn't harmonic at 300 K, so that element's motion is rough from there.
No separate long-range electric term is added to the phonons, so the splitting of longitudinal from transverse optical modes is missing at Γ and rough near it.
Values above room temperature assume that the phase survives. The electrons' heat capacity is left out.

Wall time and hardware
The relaxation and the phonons at rest, under strain and at each volume, with their tests, in the learned potential, for S175 (24 atoms in the cell): 115 s on one H100 and 20 CPU cores, both shared with up to five other calculations.


The route over volume fits a parabola to the phonons' free energy and entropy. On the same volumes, other polynomials give:
| T (K) | Fit | Volume expansion (10⁻⁶/K) | Bulk modulus (GPa) |
| --- | --- | --- | --- |
| 300 | Parabola, as above | 49.2 | 78.2 |
| 300 | Cubic | 45.2 | 82.3 |
| 300 | Quartic | 39.6 | 91.2 |
So these quasi-harmonic values hang on the fit's order, which no bar covers. The higher orders also follow the noise more, so they
  don't replace the parabola's.